# An interface by DFT for F1-1: Si4SnPbO12

Its self-consistent runs, the preliminary ones and those for corrections included. Energies and band edges depend on the cutoff and k-points, and different programs and functionals share no zero. A gap that is reported also takes in k-points off these meshes
| Program | Functional | Cutoff (eV) | Cell | Å³/atom | k-points | Energy (eV) | Band edges on its mesh (eV) | Pressure (GPa) | Largest force (eV/Å) |
| --- | --- | --- | --- | --- | --- | --- | --- | --- | --- |
| Our DFT code | r2scan | 500 | Pb1Sn1Si4O12 | 9.348 | 12 | −27350.96691 | 9.0653 11.3676 | 1.001 | 0.0480 |
| Our DFT code | r2scan | 500 | Pb1Sn1Si4O12 | 9.393 | 12 | −27350.97051 | 8.9854 11.2164 | −0.001 | 0.0028 |
| Our DFT code | r2scan | 500 | Pb1Sn1Si4O12 | 9.393 | 40 | −27350.97068 | 8.9950 11.2165 | 0.001 | 0.0029 |
| Our DFT code | r2scan | 500 | Al4O6 | 8.496 | 17 | −5590.62027 | 7.3451 14.4793 | 0.036 | 0.0379 |
| Our DFT code | r2scan | 500 | Al4O6 | 8.497 | 17 | −5590.62050 | 7.3448 14.4796 | −0.012 | 0.0003 |
| Our DFT code | r2scan | 500 | Al4O6 | 8.497 | 55 | −5590.62052 | 7.3448 14.4796 | −0.011 | 0.0004 |
| Our DFT code | r2scan | 500 | Al12O18 | 17.283 | 4 | −16767.25252 | 0.1884 5.6657 | 2.206 | 0.0153 |
| Our DFT code | r2scan | 500 | Al12O18 | 17.283 | 5 | −16767.25277 | 0.1884 5.6687 | 2.206 | 0.0153 |
| Our DFT code | r2scan | 500 | Al4O6 | 8.497 | 48 | −5590.62052 | 7.3448 14.4796 | −0.012 | 0.0003 |
| Our DFT code | r2scan | 500 | Pb4O48Si16Sn4 | 16.987 | 6 | −109395.20748 |  | 0.065 | 0.0212 |
| Our DFT code | r2scan | 500 | Pb4O48Si16Sn4 | 16.987 | 15 | −109395.21791 |  | 0.150 | 0.0159 |
| Our DFT code | r2scan | 500 | Pb4O48Si16Sn4 | 16.987 | 28 | −109395.21791 |  | 0.150 | 0.0159 |
| Our DFT code | r2scan | 500 | Pb2Sn2Si8O24 | 9.393 | 200 | −54701.94139 | 8.9953 11.2165 | 0.001 | 0.0030 |
| Our DFT code | r2scan | 500 | Pb4O48Si16Sn4 | 17.576 | 15 | −109394.68379 |  | −2.672 | 0.0145 |
| Our DFT code | r2scan | 500 | Al24O84Pb4Si16Sn4 | 13.636 | 14 | −142929.38308 | 3.2030 3.2033 | −0.682 | 0.0950 |
| Our DFT code | r2scan | 500 | Al24O84Pb4Si16Sn4 | 13.636 | 32 | −142929.38270 |  | −0.682 | 0.0949 |
| Our DFT code | r2scan | 500 | Al24O36 | 29.998 | 32 | −33534.50547 | −2.7044 2.7744 | 1.271 | 0.0152 |
| Our DFT code | r2scan | 500 | Pb4O48Si16Sn4 | 24.999 | 24 | −109394.68379 |  | −1.878 | 0.0145 |
